# A shear to the peak of the stress for S10: In3Ag3N4O16

Its self-consistent runs, the preliminary ones and those for corrections included. Energies and band edges depend on the cutoff and k-points, and different programs and functionals share no zero. A gap that is reported also takes in k-points off these meshes
| Program | Functional | Cutoff (eV) | Cell | Å³/atom | k-points | Energy (eV) | Band edges on its mesh (eV) | Pressure (GPa) | Largest force (eV/Å) |
| --- | --- | --- | --- | --- | --- | --- | --- | --- | --- |
| Our DFT code | r2scan+rvv10 | 500 | Ag3In3N4O16 | 12.323 | 18 | −50243.33864 | 6.4616 8.3251 | −0.001 | 0.0060 |
| Our DFT code | r2scan+rvv10 | 500 | Ag3In3N4O16 | 12.323 | 67 | −50243.33861 | 6.4602 8.3251 | −0.001 | 0.0060 |
| Our DFT code | r2scan+rvv10 | 500 | Ag3In3N4O16 | 12.323 | 30 | −50243.33668 | 6.4397 8.3109 | −0.083 | 0.0006 |
| Our DFT code | r2scan+rvv10 | 500 | Ag3In3N4O16 | 12.447 | 30 | −50243.32554 | 6.3054 8.1458 | −0.734 | 0.0015 |
| Our DFT code | r2scan+rvv10 | 500 | Ag3In3N4O16 | 12.447 | 30 | −50243.32099 | 6.3066 8.1267 | −0.909 | 0.0009 |
| Our DFT code | r2scan+rvv10 | 500 | Ag3In3N4O16 | 12.447 | 30 | −50243.32752 | 6.2962 8.1477 | −0.558 | 0.0023 |
| Our DFT code | r2scan+rvv10 | 500 | Ag3In3N4O16 | 12.323 | 30 | −50243.33348 | 6.4224 8.3101 | −0.125 | 0.0012 |
| Our DFT code | r2scan+rvv10 | 500 | Ag3In3N4O16 | 12.323 | 30 | −50243.33440 | 6.4385 8.3098 | −0.099 | 0.0012 |
| Our DFT code | r2scan+rvv10 | 500 | Ag3In3N4O16 | 12.304 | 30 | −50243.33707 | 6.4675 8.3371 | 0.008 | 0.0015 |
| Our DFT code | r2scan+rvv10 | 500 | Ag3In3N4O16 | 12.307 | 30 | −50243.33706 | 6.4645 8.3341 | 0.000 | 0.0019 |
| Our DFT code | r2scan+rvv10 | 500 | Ag3In3N4O16 | 12.255 | 30 | −50243.31117 | 6.4826 8.3643 | 0.002 | 0.0012 |
| Our DFT code | r2scan+rvv10 | 500 | Ag3In3N4O16 | 12.258 | 30 | −50243.31121 | 6.4810 8.3601 | −0.003 | 0.0012 |
| Our DFT code | r2scan+rvv10 | 500 | Ag3In3N4O16 | 12.193 | 30 | −50243.21943 | 6.5187 8.3975 | 0.019 | 0.0024 |
| Our DFT code | r2scan+rvv10 | 500 | Ag3In3N4O16 | 12.198 | 30 | −50243.21954 | 6.5173 8.3895 | 0.005 | 0.0018 |
| Our DFT code | r2scan+rvv10 | 500 | Ag3In3N4O16 | 12.200 | 30 | −50243.21951 | 6.5163 8.3868 | 0.004 | 0.0018 |
| Our DFT code | r2scan+rvv10 | 500 | Ag3In3N4O16 | 12.142 | 30 | −50243.07222 | 6.7462 8.4494 | 0.646 | 0.0009 |
| Our DFT code | r2scan+rvv10 | 500 | Ag3In3N4O16 | 12.239 | 30 | −50243.15850 | 6.7768 8.3510 | 1.029 | 0.0006 |
| Our DFT code | r2scan+rvv10 | 500 | Ag3In3N4O16 | 12.392 | 30 | −50243.18413 | 6.5350 8.1610 | 0.111 | 0.0014 |
| Our DFT code | r2scan+rvv10 | 500 | Ag3In3N4O16 | 12.392 | 30 | −50243.18953 | 6.5497 8.1657 | 0.188 | 0.0019 |
| Our DFT code | r2scan+rvv10 | 500 | Ag3In3N4O16 | 12.420 | 30 | −50243.19180 | 6.5261 8.1307 | 0.122 | 0.0015 |
| Our DFT code | r2scan+rvv10 | 500 | Ag3In3N4O16 | 12.441 | 30 | −50243.19226 | 6.5035 8.1038 | 0.035 | 0.0008 |
| Our DFT code | r2scan+rvv10 | 500 | Ag3In3N4O16 | 12.447 | 30 | −50243.19229 | 6.4966 8.0949 | 0.004 | 0.0014 |
| Our DFT code | r2scan+rvv10 | 500 | Ag3In3N4O16 | 12.448 | 30 | −50243.19230 | 6.4950 8.0940 | −0.002 | 0.0017 |
| Our DFT code | r2scan+rvv10 | 500 | Ag3In3N4O16 | 12.229 | 30 | −50243.27402 | 6.4957 8.3728 | −0.008 | 0.0012 |
| Our DFT code | r2scan+rvv10 | 500 | Ag3In3N4O16 | 12.227 | 30 | −50243.27406 | 6.4969 8.3757 | −0.002 | 0.0011 |
| Our DFT code | r2scan+rvv10 | 500 | Ag3In3N4O16 | 12.171 | 30 | −50243.14773 | 6.5541 8.4023 | 0.052 | 0.0005 |
| Our DFT code | r2scan+rvv10 | 500 | Ag3In3N4O16 | 12.186 | 30 | −50243.14765 | 6.5577 8.3803 | 0.013 | 0.0025 |
| Our DFT code | r2scan+rvv10 | 500 | Ag3In3N4O16 | 12.196 | 30 | −50243.14750 | 6.5561 8.3669 | −0.001 | 0.0006 |
| Our DFT code | r2scan+rvv10 | 500 | Ag3In3N4O16 | 12.198 | 30 | −50243.18522 | 6.5256 8.3756 | −0.020 | 0.0020 |
| Our DFT code | r2scan+rvv10 | 500 | Ag3In3N4O16 | 12.193 | 30 | −50243.18555 | 6.5274 8.3840 | 0.001 | 0.0018 |
| Our DFT code | r2scan+rvv10 | 500 | Ag3In3N4O16 | 12.193 | 30 | −50243.11626 | 6.6791 8.3847 | 0.389 | 0.0012 |
| Our DFT code | r2scan+rvv10 | 500 | Ag3In3N4O16 | 12.305 | 30 | −50243.19355 | 6.6768 8.2701 | 0.771 | 0.0013 |
| Our DFT code | r2scan+rvv10 | 500 | Ag3In3N4O16 | 12.522 | 30 | −50243.18349 | 6.3622 8.0000 | −0.263 | 0.0010 |
| Our DFT code | r2scan+rvv10 | 500 | Ag3In3N4O16 | 12.435 | 30 | −50243.20507 | 6.5080 8.1059 | 0.106 | 0.0021 |
| Our DFT code | r2scan+rvv10 | 500 | Ag3In3N4O16 | 12.449 | 30 | −50243.20601 | 6.4986 8.0868 | 0.068 | 0.0013 |
| Our DFT code | r2scan+rvv10 | 500 | Ag3In3N4O16 | 12.465 | 30 | −50243.20627 | 6.4824 8.0658 | 0.008 | 0.0008 |
| Our DFT code | r2scan+rvv10 | 500 | Ag3In3N4O16 | 12.467 | 30 | −50243.20628 | 6.4798 8.0632 | −0.001 | 0.0008 |
